# A search for the first reaction for S135: AgB3PbF12

Its self-consistent runs, the preliminary ones and those for corrections included. Energies and band edges depend on the cutoff and k-points, and different programs and functionals share no zero
| Program | Functional | Cutoff (eV) | Cell | Å³/atom | k-points | Energy (eV) | Pressure (GPa) | Largest force (eV/Å) |
| --- | --- | --- | --- | --- | --- | --- | --- | --- |
| VASP | r2scan+rvv10 (spin) | 500 | Ag4B4F16 | 11.825 | 10 | −209.75626 |  | 0.1112 |
| VASP | r2scan+rvv10 | 600 | Ag4B4F16 | 11.425 | 6 | −209.84286 | −0.030 | 0.0117 |
| VASP | r2scan+rvv10 | 600 | Ag4B4F16 | 11.425 | 24 | −209.84324 | −0.037 | 0.0128 |
| VASP | r2scan+rvv10 (spin) | 500 | Pb1B2F8 | 11.749 | 14 | −125.70027 |  | 0.1200 |
| VASP | r2scan+rvv10 | 600 | Pb1B2F8 | 11.451 | 12 | −125.70890 | 0.091 | 0.0337 |
| VASP | r2scan+rvv10 | 600 | Pb1B2F8 | 11.451 | 48 | −125.70893 | 0.105 | 0.0338 |
| VASP | r2scan+rvv10 (spin) | 500 | Ag2B2F10 | 12.510 | 8 | −112.50383 |  | 0.0861 |
| VASP | r2scan+rvv10 (spin) | 600 | Ag2B2F10 | 12.188 | 12 | −112.85008 | −0.004 | 0.0120 |
| VASP | r2scan+rvv10 (spin) | 600 | Ag2B2F10 | 12.189 | 12 | −112.85005 | −0.005 | 0.0119 |
| VASP | r2scan+rvv10 (spin) | 500 | Ag2B2F10 | 12.188 | 15 | −112.75105 |  | 0.0173 |
| VASP | r2scan+rvv10 | 500 | Ag2B2F10 | 12.188 | 15 | −112.70861 |  | 0.0182 |
| VASP | r2scan+rvv10 (spin) | 500 | Ag2B2F10 | 12.188 | 15 | −112.75113 |  | 0.0170 |
| VASP | r2scan+rvv10 (spin) | 500 | Ag4B4F20 | 12.188 | 9 | −225.75326 |  | 0.0218 |
| VASP | r2scan+rvv10 (spin) | 500 | Ag4B4F20 | 12.188 | 15 | −225.73324 |  | 0.0163 |
| VASP | r2scan+rvv10 | 500 | Ag2B2F10 | 12.188 | 18 | −112.78974 |  | 0.0171 |
| VASP | r2scan+rvv10 (spin) | 600 | Ag4B4F20 | 12.188 | 16 | −225.73354 | 0.130 | 0.0166 |
